# Phonons of F1-1 in DFT: Th4Sc2Pd2O13

Calculated with VASP (r²SCAN+rVV10) and phonopy.

## The displacements

| Run | Atom | Displacement (Å) | Energy above the undisplaced cell (meV) | Restoring force over displacement (eV/Å²) | Electronic steps |
| --- | --- | --- | --- | --- | --- |
| 1 | O 1 | −0.0084 −0.0181 −0.0001 | 1.91 | 8.940 | 13 |
| 2 | O 1 | −0.0111 0.0003 0.0166 | 3.40 | 16.416 | 13 |
| 3 | O 1 | −0.0111 −0.0003 −0.0166 | 1.72 | 8.067 | 13 |
| 4 | O 4 | −0.0084 −0.0181 −0.0001 | 3.18 | 15.487 | 13 |
| 5 | O 4 | −0.0111 0.0003 0.0166 | 1.80 | 8.505 | 13 |
| 6 | O 4 | −0.0111 −0.0003 −0.0166 | 2.99 | 14.300 | 13 |
| 7 | O 7 | −0.0084 −0.0181 −0.0001 | 1.72 | 8.043 | 13 |
| 8 | O 7 | −0.0111 0.0003 0.0166 | 3.34 | 16.287 | 13 |
| 9 | O 7 | −0.0111 −0.0003 −0.0166 | 2.28 | 10.936 | 13 |
| 10 | O 10 | −0.0084 −0.0181 −0.0001 | 2.20 | 10.452 | 13 |
| 11 | O 10 | −0.0111 0.0003 0.0166 | 2.06 | 9.838 | 13 |
| 12 | O 10 | −0.0111 −0.0003 −0.0166 | 2.46 | 11.780 | 13 |
| 13 | O 13 | −0.0084 −0.0181 −0.0001 | 1.78 | 8.418 | 13 |
| 14 | O 13 | −0.0111 0.0003 0.0166 | 2.16 | 10.403 | 13 |
| 15 | O 13 | −0.0111 −0.0003 −0.0166 | 2.00 | 9.550 | 13 |
| 16 | O 16 | −0.0084 −0.0181 −0.0001 | 2.54 | 12.251 | 13 |
| 17 | O 16 | −0.0111 0.0003 0.0166 | 3.18 | 15.249 | 13 |
| 18 | O 16 | −0.0111 −0.0003 −0.0166 | 3.18 | 15.252 | 13 |
| 19 | O 19 | −0.0084 −0.0181 −0.0001 | 1.57 | 7.123 | 13 |
| 20 | O 19 | −0.0111 0.0003 0.0166 | 2.26 | 10.888 | 13 |
| 21 | O 19 | −0.0111 −0.0003 −0.0166 | 3.37 | 16.260 | 13 |
| 22 | O 22 | −0.0084 −0.0181 −0.0001 | 3.23 | 15.480 | 13 |
| 23 | O 22 | −0.0111 0.0003 0.0166 | 1.73 | 8.060 | 13 |
| 24 | O 22 | −0.0111 −0.0003 −0.0166 | 3.38 | 16.385 | 13 |
| 25 | O 25 | −0.0084 −0.0181 −0.0001 | 2.17 | 10.417 | 13 |
| 26 | O 25 | −0.0111 0.0003 0.0166 | 2.47 | 11.767 | 13 |
| 27 | O 25 | −0.0111 −0.0003 −0.0166 | 2.08 | 9.781 | 13 |
| 28 | O 28 | −0.0084 −0.0181 −0.0001 | 2.38 | 11.450 | 13 |
| 29 | O 28 | −0.0111 0.0003 0.0166 | 2.01 | 9.614 | 13 |
| 30 | O 28 | −0.0111 −0.0003 −0.0166 | 1.91 | 9.011 | 13 |
| 31 | O 31 | −0.0084 −0.0181 −0.0001 | 1.96 | 9.313 | 13 |
| 32 | O 31 | −0.0111 0.0003 0.0166 | 2.03 | 9.571 | 13 |
| 33 | O 31 | −0.0111 −0.0003 −0.0166 | 2.17 | 10.430 | 13 |
| 34 | O 34 | −0.0084 −0.0181 −0.0001 | 1.92 | 8.986 | 13 |
| 35 | O 34 | −0.0111 0.0003 0.0166 | 2.97 | 14.278 | 13 |
| 36 | O 34 | −0.0111 −0.0003 −0.0166 | 1.82 | 8.510 | 13 |
| 37 | O 37 | −0.0084 −0.0181 −0.0001 | 2.27 | 10.765 | 13 |
| 38 | O 37 | −0.0111 0.0003 0.0166 | 1.93 | 9.054 | 13 |
| 39 | O 37 | −0.0111 −0.0003 −0.0166 | 2.00 | 9.640 | 13 |
| 40 | Sc 40 | −0.0084 −0.0181 −0.0001 | 2.78 | 13.328 | 13 |
| 41 | Sc 40 | −0.0111 0.0003 0.0166 | 2.37 | 11.022 | 13 |
| 42 | Sc 40 | −0.0111 −0.0003 −0.0166 | 2.33 | 11.469 | 13 |
| 43 | Sc 43 | −0.0084 −0.0181 −0.0001 | 2.51 | 12.181 | 13 |
| 44 | Sc 43 | −0.0111 0.0003 0.0166 | 2.33 | 11.493 | 12 |
| 45 | Sc 43 | −0.0111 −0.0003 −0.0166 | 2.37 | 11.023 | 13 |
| 46 | Pd 46 | −0.0084 −0.0181 −0.0001 | 6.22 | 30.710 | 13 |
| 47 | Pd 46 | −0.0111 0.0003 0.0166 | 5.96 | 29.316 | 13 |
| 48 | Pd 46 | −0.0111 −0.0003 −0.0166 | 4.58 | 22.277 | 13 |
| 49 | Pd 49 | −0.0084 −0.0181 −0.0001 | 3.05 | 14.757 | 13 |
| 50 | Pd 49 | −0.0111 0.0003 0.0166 | 4.60 | 22.283 | 13 |
| 51 | Pd 49 | −0.0111 −0.0003 −0.0166 | 5.95 | 29.384 | 13 |
| 52 | Th 52 | −0.0084 −0.0181 −0.0001 | 3.80 | 18.486 | 13 |
| 53 | Th 52 | −0.0111 0.0003 0.0166 | 4.20 | 20.461 | 13 |
| 54 | Th 52 | −0.0111 −0.0003 −0.0166 | 3.64 | 17.812 | 13 |
| 55 | Th 55 | −0.0084 −0.0181 −0.0001 | 3.19 | 15.481 | 13 |
| 56 | Th 55 | −0.0111 0.0003 0.0166 | 3.91 | 19.061 | 13 |
| 57 | Th 55 | −0.0111 −0.0003 −0.0166 | 3.83 | 18.551 | 13 |
| 58 | Th 58 | −0.0084 −0.0181 −0.0001 | 4.18 | 20.414 | 13 |
| 59 | Th 58 | −0.0111 0.0003 0.0166 | 3.66 | 17.809 | 13 |
| 60 | Th 58 | −0.0111 −0.0003 −0.0166 | 4.19 | 20.488 | 13 |
| 61 | Th 61 | −0.0084 −0.0181 −0.0001 | 3.11 | 15.067 | 13 |
| 62 | Th 61 | −0.0111 0.0003 0.0166 | 3.83 | 18.553 | 13 |
| 63 | Th 61 | −0.0111 −0.0003 −0.0166 | 3.92 | 19.063 | 12 |
| 64 | O 1 | 0.0084 0.0181 0.0001 | 1.89 | 9.050 | 13 |
| 65 | O 1 | 0.0111 −0.0003 −0.0166 | 3.35 | 16.300 | 13 |
| 66 | O 1 | 0.0111 0.0003 0.0166 | 1.73 | 8.181 | 13 |
| 67 | O 4 | 0.0084 0.0181 0.0001 | 3.09 | 14.809 | 13 |
| 68 | O 4 | 0.0111 −0.0003 −0.0166 | 1.76 | 8.260 | 13 |
| 69 | O 4 | 0.0111 0.0003 0.0166 | 2.93 | 14.285 | 13 |
| 70 | O 7 | 0.0084 0.0181 0.0001 | 1.68 | 7.916 | 13 |
| 71 | O 7 | 0.0111 −0.0003 −0.0166 | 3.17 | 15.253 | 13 |
| 72 | O 7 | 0.0111 0.0003 0.0166 | 2.24 | 10.581 | 13 |
| 73 | O 10 | 0.0084 0.0181 0.0001 | 2.15 | 10.250 | 13 |
| 74 | O 10 | 0.0111 −0.0003 −0.0166 | 2.04 | 9.635 | 13 |
| 75 | O 10 | 0.0111 0.0003 0.0166 | 2.53 | 12.134 | 13 |
| 76 | O 13 | 0.0084 0.0181 0.0001 | 1.76 | 8.293 | 13 |
| 77 | O 13 | 0.0111 −0.0003 −0.0166 | 2.16 | 10.183 | 13 |
| 78 | O 13 | 0.0111 0.0003 0.0166 | 2.07 | 9.793 | 13 |
| 79 | O 16 | 0.0084 0.0181 0.0001 | 2.54 | 12.119 | 13 |
| 80 | O 16 | 0.0111 −0.0003 −0.0166 | 3.33 | 16.263 | 13 |
| 81 | O 16 | 0.0111 0.0003 0.0166 | 3.32 | 16.243 | 13 |
| 82 | O 19 | 0.0084 0.0181 0.0001 | 1.53 | 7.306 | 13 |
| 83 | O 19 | 0.0111 −0.0003 −0.0166 | 2.24 | 10.547 | 13 |
| 84 | O 19 | 0.0111 0.0003 0.0166 | 3.14 | 15.269 | 13 |
| 85 | O 22 | 0.0084 0.0181 0.0001 | 3.32 | 16.249 | 13 |
| 86 | O 22 | 0.0111 −0.0003 −0.0166 | 1.73 | 8.175 | 13 |
| 87 | O 22 | 0.0111 0.0003 0.0166 | 3.37 | 16.322 | 13 |
| 88 | O 25 | 0.0084 0.0181 0.0001 | 2.25 | 10.642 | 13 |
| 89 | O 25 | 0.0111 −0.0003 −0.0166 | 2.52 | 12.113 | 13 |
| 90 | O 25 | 0.0111 0.0003 0.0166 | 2.02 | 9.650 | 13 |
| 91 | O 28 | 0.0084 0.0181 0.0001 | 2.36 | 11.203 | 13 |
| 92 | O 28 | 0.0111 −0.0003 −0.0166 | 2.00 | 9.370 | 13 |
| 93 | O 28 | 0.0111 0.0003 0.0166 | 1.95 | 9.276 | 13 |
| 94 | O 31 | 0.0084 0.0181 0.0001 | 2.03 | 9.591 | 13 |
| 95 | O 31 | 0.0111 −0.0003 −0.0166 | 2.06 | 9.829 | 13 |
| 96 | O 31 | 0.0111 0.0003 0.0166 | 2.16 | 10.158 | 13 |
| 97 | O 34 | 0.0084 0.0181 0.0001 | 1.87 | 8.929 | 13 |
| 98 | O 34 | 0.0111 −0.0003 −0.0166 | 2.95 | 14.284 | 13 |
| 99 | O 34 | 0.0111 0.0003 0.0166 | 1.75 | 8.262 | 13 |
| 100 | O 37 | 0.0084 0.0181 0.0001 | 2.29 | 10.995 | 13 |
| 101 | O 37 | 0.0111 −0.0003 −0.0166 | 1.95 | 9.278 | 13 |
| 102 | O 37 | 0.0111 0.0003 0.0166 | 2.00 | 9.324 | 13 |
| 103 | Sc 40 | 0.0084 0.0181 0.0001 | 2.78 | 13.460 | 13 |
| 104 | Sc 40 | 0.0111 −0.0003 −0.0166 | 2.38 | 11.654 | 13 |
| 105 | Sc 40 | 0.0111 0.0003 0.0166 | 2.44 | 11.339 | 13 |
| 106 | Sc 43 | 0.0084 0.0181 0.0001 | 2.52 | 11.934 | 13 |
| 107 | Sc 43 | 0.0111 −0.0003 −0.0166 | 2.45 | 11.348 | 13 |
| 108 | Sc 43 | 0.0111 0.0003 0.0166 | 2.37 | 11.664 | 13 |
| 109 | Pd 46 | 0.0084 0.0181 0.0001 | 6.23 | 30.566 | 13 |
| 110 | Pd 46 | 0.0111 −0.0003 −0.0166 | 6.00 | 29.513 | 13 |
| 111 | Pd 46 | 0.0111 0.0003 0.0166 | 4.53 | 22.264 | 13 |
| 112 | Pd 49 | 0.0084 0.0181 0.0001 | 3.06 | 14.805 | 13 |
| 113 | Pd 49 | 0.0111 −0.0003 −0.0166 | 4.51 | 22.292 | 13 |
| 114 | Pd 49 | 0.0111 0.0003 0.0166 | 6.03 | 29.472 | 13 |
| 115 | Th 52 | 0.0084 0.0181 0.0001 | 3.86 | 18.770 | 13 |
| 116 | Th 52 | 0.0111 −0.0003 −0.0166 | 4.15 | 20.237 | 13 |
| 117 | Th 52 | 0.0111 0.0003 0.0166 | 3.70 | 17.872 | 13 |
| 118 | Th 55 | 0.0084 0.0181 0.0001 | 3.26 | 15.775 | 13 |
| 119 | Th 55 | 0.0111 −0.0003 −0.0166 | 3.89 | 18.922 | 13 |
| 120 | Th 55 | 0.0111 0.0003 0.0166 | 3.84 | 18.737 | 13 |
| 121 | Th 58 | 0.0084 0.0181 0.0001 | 4.16 | 20.246 | 13 |
| 122 | Th 58 | 0.0111 −0.0003 −0.0166 | 3.69 | 17.869 | 13 |
| 123 | Th 58 | 0.0111 0.0003 0.0166 | 4.16 | 20.229 | 13 |
| 124 | Th 61 | 0.0084 0.0181 0.0001 | 3.04 | 14.680 | 13 |
| 125 | Th 61 | 0.0111 −0.0003 −0.0166 | 3.84 | 18.742 | 13 |
| 126 | Th 61 | 0.0111 0.0003 0.0166 | 3.89 | 18.933 | 13 |

## The run that the report quotes

```
DAV:   7    -0.152499199890E+04   -0.53705E-03   -0.11068E-02 10176   0.388E-01    0.316E-01
DAV:   8    -0.152499194787E+04    0.51029E-04   -0.18766E-03 10296   0.223E-01    0.688E-02
DAV:   9    -0.152499196321E+04   -0.15348E-04   -0.75790E-04 10416   0.101E-01    0.293E-02
DAV:  10    -0.152499197916E+04   -0.15941E-04   -0.13268E-04 10464   0.524E-02    0.220E-02
DAV:  11    -0.152499198464E+04   -0.54825E-05   -0.46949E-05  9272   0.306E-02    0.147E-02
DAV:  12    -0.152499198595E+04   -0.13074E-05   -0.27041E-05  8464   0.216E-02    0.162E-02
DAV:  13    -0.152499198554E+04    0.40188E-06   -0.52791E-06  5048   0.146E-02
   1 F= -.15249920E+04 E0= -.15249920E+04  d E =-.133047E-58
```

```
  FREE ENERGIE OF THE ION-ELECTRON SYSTEM (eV)
  ---------------------------------------------------
  free  energy   TOTEN  =     -1524.99198554 eV

  energy  without entropy=    -1524.99198554  energy(sigma->0) =    -1524.99198554
 POSITION                                       TOTAL-FORCE (eV/Angst)
 -----------------------------------------------------------------------------------
    -11.09560     -7.30681      2.60132        -0.002629      0.002629      0.010836
     -7.22547     -7.30752      2.60182        -0.001597      0.002118      0.002654
     -9.15986     -7.44618     -6.08695         0.003742      0.001060      0.001126
     -5.34091     -6.35787     -0.83524         0.012996     -0.005742     -0.051605
    -13.08117     -6.35644     -0.83624         0.001427     -0.000827      0.000391
     -9.21104     -6.35715     -0.83574         0.000987      0.001251     -0.002173
    -11.34791     -7.31961      5.11227         0.095188      0.033635     -0.214966
     -7.47778     -7.32032      5.11276        -0.000789      0.001065     -0.000576
     -9.41217     -7.45898     -3.57601         0.002994      0.000182     -0.000852
     -5.31387     -2.71752     -1.94578         0.003244      0.001567     -0.005516
     -7.24961     -2.57815      6.74249         0.000590      0.001303     -0.001745
     -9.18400     -2.71681     -1.94628        -0.001053      0.000952     -0.000222
     -7.29183     -5.29589     -4.14675         0.003531     -0.004889      0.000416
     -9.22757     -5.15651      4.54153        -0.004783     -0.002248      0.000822
    -11.16196     -5.29517     -4.14724        -0.001217      0.001396      0.000488
     -7.21273     -0.00163     -0.00539        -0.000978     -0.000087      0.000338
     -3.34260     -0.00234     -0.00489         0.102066      0.036140     -0.159663
    -11.08286     -0.00092     -0.00589         0.000198     -0.000735     -0.000768
     -7.47612     -1.03119     -5.15191         0.005697     -0.000338      0.006967
     -9.41186     -0.89182      3.53636         0.003174      0.004116      0.001504
     -5.54173     -0.89253      3.53686         0.000108      0.002370      0.004170
     -7.22357     -1.04389     -2.64071         0.000409     -0.000600      0.000940
     -3.35344     -1.04461     -2.64021         0.014728     -0.006746     -0.050905
     -5.28918     -0.90523      6.04806        -0.000155      0.001805     -0.002895
     -7.24935     -5.77315     -6.78132         0.001456     -0.003435      0.003172
     -9.18509     -5.63378      1.90695        -0.002167     -0.001143      0.002909
     -5.31496     -5.63449      1.90745         0.001433     -0.000096     -0.001172
     -3.41018     -3.78853      1.37238        -0.000484     -0.001266      0.001397
    -11.15044     -3.78711      1.37138         0.000092     -0.000690      0.000631
     -7.28031     -3.78782      1.37188        -0.001177      0.001954      0.001703
     -5.35655     -3.19487     -4.58033         0.000094     -0.001827      0.001018
     -7.29229     -3.05550      4.10794        -0.001046     -0.000607      0.000796
     -9.22668     -3.19416     -4.58083        -0.000521     -0.001990      0.000476
     -1.47016     -1.99480      0.79725         0.003653     -0.000581      0.000807
     -9.21042     -1.99338      0.79625         0.001367      0.000542      0.000522
     -5.34029     -1.99409      0.79675        -0.002978     -0.000848      0.001824
     -7.28027     -4.56343     -1.41068         0.000880      0.000872     -0.003454
     -3.41014     -4.56415     -1.41018         0.002352      0.000444     -0.004972
    -11.15040     -4.56272     -1.41118        -0.000977      0.000333     -0.000641
     -7.12827     -7.17366     -5.12172        -0.018188      0.005169     -0.023777
     -9.06401     -7.03429      3.56656         0.011538      0.000326     -0.011306
    -10.99840     -7.17295     -5.12221        -0.003364     -0.002642     -0.004992
     -5.19207     -1.31716     -3.60529        -0.006579      0.000574     -0.001835
     -7.12782     -1.17779      5.08298         0.017372     -0.048731     -0.022020
     -9.06220     -1.31645     -3.60579         0.002235     -0.001156      0.000029
     -6.29352     -7.86454     -1.78362        -0.252625     -0.040825      0.542205
    -14.04489     -7.86285     -1.76800         0.001494      0.000514      0.002723
    -10.17476     -7.86356     -1.76750         0.001793      0.000296      0.002828
     -2.43365     -0.48810      1.72881        -0.009908      0.000064     -0.013817
    -10.17391     -0.48667      1.72781         0.000160      0.000552     -0.002622
     -6.30378     -0.48738      1.72831         0.002525     -0.002608     -0.003959
     -3.43356     -6.02002      0.58040        -0.004302     -0.000095     -0.004935
    -11.17382     -6.01859      0.57940         0.000946     -0.000076     -0.004504
     -7.30369     -6.01931      0.57990         0.008696     -0.045428     -0.028582
     -5.33979     -4.95871     -2.76548         0.006119      0.028998      0.013971
     -7.27553     -4.81933      5.92280         0.001820     -0.000336      0.001479
     -9.20992     -4.95799     -2.76597        -0.002347     -0.001731      0.002831
     -7.30292     -2.33194     -0.61874        -0.000081      0.001830      0.002028
     -3.43279     -2.33266     -0.61824         0.004989      0.035453      0.014538
    -11.17305     -2.33123     -0.61924        -0.002900      0.000311      0.003216
     -7.27438     -3.53187     -5.96166        -0.002062      0.007178     -0.003206
     -9.21012     -3.39250      2.72661         0.001467      0.000509     -0.002160
     -5.33999     -3.39321      2.72711         0.001346      0.000816     -0.001915
 -----------------------------------------------------------------------------------
    total drift:                               -0.000284     -0.003354     -0.001519
```

## Frequencies at the wave vectors that the supercell holds, in THz

(0.333, −0.333, −0.333): 2.44 2.56 2.75 2.86 3.00 3.08 3.27 3.51 3.58 4.05 4.19 4.31 4.44 4.57 4.99 5.09 5.17 5.45 6.15 6.31 6.79 7.03 7.38 7.66 7.84 8.12 8.34 8.49 8.76 8.95 9.13 9.48 9.66 9.80 10.10 10.38 10.58 10.99 11.28 11.55 11.77 11.89 12.17 12.28 12.72 12.83 13.26 13.42 13.62 13.85 14.63 14.90 15.87 16.18 16.74 16.87 17.20 17.27 17.84 18.41 18.53 19.23 19.26

Further known sources of error: the phonons' missing dipole–dipole term.
